# Thermal expansion and heat capacity: TiMn2Se4O2, polymorph S11

The nominal charges in TiMn2Se4O2 are Ti +4, Mn +4, Se -2 and O -2.

Thermal expansion and heat capacity of polymorph S11, from harmonic phonons in the learned potential
| At 300 K | Value | Error bar | The bar covers |
| --- | --- | --- | --- |
| Volume expansion, first order (10⁻⁶/K) | 25.9 | ±0.8 | supercell, mesh and strain; the two theories |
| Volume expansion, quasi-harmonic over volume (10⁻⁶/K) | 25.5 | ±0.5 | the two theories; the fit's range |
| Grüneisen parameter, αBV/Cv | 0.66 | ±0.02 | supercell, mesh and strain; the two theories |
| Cp (J/(K mol of atoms)) | 22.21 | ±0.04 | supercell, mesh and strain; the expansion's bar |
| Vibrational entropy (J/(K mol of atoms)) | 31.57 | ±0.01 | supercell, mesh and strain |
| Static bulk modulus (GPa) | 47.8 | ±0.1 | supercell, mesh and strain |
| Bulk modulus, quasi-harmonic over volume (GPa) | 46.8 | ±0.6 | the fit's range |
| Cp (J/(g K)) | 0.395 | ±0.001 | supercell, mesh and strain; the expansion's bar |
| Debye temperature of the hot limit, from the mean square frequency (K) | 526 | not calculated | nothing |

Linear expansion of S11 at 300 K, to first order (10⁻⁶/K)
| Run | Along a | Along b | Along c | Least principal value | Middle | Greatest |
| --- | --- | --- | --- | --- | --- | --- |
| Main | 15.5 | 5.1 | 6.7 | −3.5 | 5.7 | 23.7 |
| Repeated with other settings | 12.9 | 7.9 | 6.3 | 1.1 | 6.1 | 19.4 |

Against temperature
| T (K) | Volume expansion, first order (10⁻⁶/K) | Volume expansion, quasi-harmonic over volume (10⁻⁶/K) | Cp, first order (J/(g K)) | Bulk modulus, quasi-harmonic over volume (GPa) |
| --- | --- | --- | --- | --- |
| 100 | 17.5 | 16.9 | 0.248 | 47.2 |
| 200 | 23.7 | 23.2 | 0.352 | 47.0 |
| 300 | 25.9 | 25.5 | 0.395 | 46.8 |
| 400 | 27.0 | 26.6 | 0.417 | 46.5 |
| 600 | 27.8 | 27.5 | 0.437 | 46.0 |
| 900 | 28.3 | 28.1 | 0.450 | 45.2 |

Sources of the error bar on the first-order volume expansion of S11, added in quadrature
| Source | Arithmetic | Change (10⁻⁶/K) |
| --- | --- | --- |
| supercell, mesh and strain | 26.61 − 25.91 | 0.70 |
| the two theories | 25.50 − 25.91 | −0.41 |

Limits and warnings
No bar covers anharmonicity beyond the quasi-harmonic level or the functional's error.
The potential has no spins, so magnetic order, its heat capacity and its coupling to the lattice are left out.
For Mn in S11 44% of the rms force isn't harmonic at 600 K, so that element's motion is rough from there.
No separate long-range electric term is added to the phonons, so the splitting of longitudinal from transverse optical modes is missing at Γ and rough near it.
Values above room temperature assume that the phase survives.

Wall time and hardware
The relaxation and the phonons at rest, under strain and at each volume, with their tests, in the learned potential, for S11 (18 atoms in the cell): 99 s on one H100 and 20 CPU cores, both shared with up to five other calculations.
